# Ordering by a cluster expansion and Monte Carlo: Y3Ga5B8O24

DFT here is VASP in r²SCAN+rVV10.

## The cells

The lattice of Y3Ga5B8O24 (F1), in its primitive cell (Å, degrees and fractional coordinates), with the shared sites' fillings Ga 0.625, Y 0.375
R-3c; a 4.674, b 4.674, c 5.746, α 66.0, β 66.0, γ 60.0
Ga/Y 0.500 0.500 0.500
Ga/Y 0.000 0.000 1.000
B 0.250 0.250 0.250
B 0.750 0.750 0.750
O 0.250 0.541 0.250
O 0.541 0.959 0.250
O 0.959 0.250 0.250
O 0.459 0.041 0.750
O 0.041 0.750 0.750
O 0.750 0.459 0.750

The last line of VASP's OSZICAR on the fine mesh, in eV for the primitive cell
O1, 40 atoms: 1 F= -.42213509E+03 E0= -.42213509E+03  d E =-.852242E-20
O2, 40 atoms: 1 F= -.42209995E+03 E0= -.42209995E+03  d E =-.345224E-11
O3, 40 atoms: 1 F= -.42209798E+03 E0= -.42209798E+03  d E =-.254761E-14
F1-1, 40 atoms: 1 F= -.42205762E+03 E0= -.42205762E+03  d E =-.518710E-23
O5, 40 atoms: 1 F= -.42193653E+03 E0= -.42193653E+03  d E =-.198726E-29
O6, 40 atoms: 1 F= -.42191677E+03 E0= -.42191677E+03  d E =-.280456E-32
O7, 40 atoms: 1 F= -.42190314E+03 E0= -.42190314E+03  d E =-.851262E-37
O8, 40 atoms: 1 F= -.42183845E+03 E0= -.42183845E+03  d E =-.684577E-36
O9, 40 atoms: 1 F= -.42181833E+03 E0= -.42181833E+03  d E =-.673445E-17
O10, 40 atoms: 1 F= -.42179196E+03 E0= -.42179196E+03  d E =-.137577E-33
O11, 40 atoms: 1 F= -.42175510E+03 E0= -.42175510E+03  d E =-.709781E-35
O12, 40 atoms: 1 F= -.42168945E+03 E0= -.42168945E+03  d E =-.940813E-30
O13, 40 atoms: 1 F= -.42147800E+03 E0= -.42147800E+03  d E =-.253191E-30
O14, 40 atoms: 1 F= -.42141396E+03 E0= -.42141396E+03  d E =-.128205E-27
O15, 40 atoms: 1 F= -.42137672E+03 E0= -.42137672E+03  d E =-.510722E-13
F1-SQS, 40 atoms: 1 F= -.42125008E+03 E0= -.42125008E+03  d E =-.603176E-21
O17, 40 atoms: 1 F= -.42118063E+03 E0= -.42118063E+03  d E =-.891440E-26
O18, 40 atoms: 1 F= -.42113833E+03 E0= -.42113833E+03  d E =-.134459E-37
O19, 40 atoms: 1 F= -.42109832E+03 E0= -.42109832E+03  d E =-.139694E-13
O20, 40 atoms: 1 F= -.42105619E+03 E0= -.42105619E+03  d E =-.460818E-32
O21, 40 atoms: 1 F= -.42096413E+03 E0= -.42096413E+03  d E =-.251869E-32
O22, 40 atoms: 1 F= -.42093318E+03 E0= -.42093318E+03  d E =-.345628E-34

Orderings in DFT, in meV per atom from the lowest. Those without an earlier name are named O with their rank
| Ordering | Atoms | Space group | Volume (Å³/atom) | Gap in r²SCAN+rVV10 (eV) | DFT | Predicted with it left out |
| --- | --- | --- | --- | --- | --- | --- |
| O1 | 40 | P-1 | 9.68 | 5.163 | 0.00 | 1.25 |
| O2 | 40 | P-1 | 9.67 | 5.156 | 0.88 | 0.76 |
| O3 | 40 | P1 | 9.68 | 5.153 | 0.93 | 0.68 |
| F1-1 | 40 | P-1 | 9.69 | 5.077 | 1.94 | 1.89 |
| O5 | 40 | R3 | 9.70 | 5.274 | 4.96 | 3.41 |
| O6 | 40 | P-1 | 9.70 | 5.163 | 5.46 | 5.35 |
| O7 | 40 | P1 | 9.65 | 5.157 | 5.80 | 6.60 |
| O8 | 40 | P-1 | 9.70 | 4.963 | 7.42 | 8.11 |
| O9 | 40 | P1 | 9.67 | 4.896 | 7.92 | 7.71 |
| O10 | 40 | P1 | 9.59 | 5.096 | 8.58 | 8.45 |
| O11 | 40 | P1 | 9.66 | 5.118 | 9.50 | 8.67 |
| O12 | 40 | P-1 | 9.65 | 5.133 | 11.14 | 13.13 |
| O13 | 40 | P1 | 9.74 | 5.000 | 16.43 | 19.21 |
| O14 | 40 | P-1 | 9.69 | 5.130 | 18.03 | 20.19 |
| O15 | 40 | P1 | 9.63 | 4.955 | 18.96 | 13.62 |
| F1-SQS | 40 | P1 | 9.69 | 4.729 | 22.13 | 21.66 |
| O17 | 40 | P1 | 9.65 | 4.761 | 23.86 | 26.84 |
| O18 | 40 | P1 | 9.65 | 4.825 | 24.92 | 22.77 |
| O19 | 40 | P1 | 9.66 | 4.864 | 25.92 | 24.87 |
| O20 | 40 | P-1 | 9.68 | 4.609 | 26.97 | 25.90 |
| O21 | 40 | P1 | 9.62 | 4.722 | 29.27 | 27.53 |
| O22 | 40 | P1 | 9.68 | 4.643 | 30.05 | 29.87 |

## The lowest new orderings as DFT relaxed them

O1: a 4.700, b 5.711, c 14.550, α 97.7, β 90.5, γ 89.7
Ga 0.499 0.001 0.499
Y 0.512 0.738 0.248
B 0.495 0.343 0.364
B 0.502 0.658 0.634
O 0.377 0.281 0.443
O 0.286 0.112 0.612
O 0.825 0.179 0.555
O 0.712 0.889 0.386
O 0.173 0.822 0.443
O 0.621 0.720 0.555
Ga 0.002 0.764 0.760
Y 0.999 0.501 0.499
B 0.996 0.102 0.622
B 0.987 0.398 0.886
O 0.883 0.045 0.702
O 0.790 0.894 0.880
O 0.344 0.933 0.806
O 0.213 0.632 0.641
O 0.674 0.591 0.703
O 0.120 0.480 0.812
Ga 0.499 0.502 0.999
Y 0.486 0.263 0.750
B 0.495 0.875 0.881
B 0.502 0.126 0.117
O 0.350 0.804 0.954
O 0.303 0.598 0.111
O 0.850 0.703 0.048
O 0.695 0.404 0.887
O 0.147 0.299 0.950
O 0.647 0.198 0.044
Ga 0.995 0.237 0.238
Ga 0.999 0.002 0.999
B 0.010 0.604 0.112
B 0.001 0.899 0.376
O 0.878 0.521 0.185
O 0.784 0.369 0.357
O 0.323 0.410 0.295
O 0.207 0.108 0.118
O 0.653 0.068 0.192
O 0.114 0.956 0.295
Energy 0.00 meV per atom.

O2: a 4.700, b 8.778, c 10.457, α 110.5, β 90.0, γ 105.7
Y 0.125 0.248 0.374
Ga 0.999 0.000 0.988
B 0.943 0.869 0.328
B 0.307 0.627 0.420
O 0.187 0.006 0.391
O 0.402 0.385 0.586
O 0.733 0.219 0.500
O 0.849 0.111 0.162
O 0.518 0.277 0.248
O 0.064 0.490 0.357
Ga 0.625 0.248 0.874
Ga 0.509 0.003 0.511
B 0.431 0.875 0.820
B 0.820 0.621 0.927
O 0.665 0.022 0.880
O 0.891 0.371 0.054
O 0.260 0.221 0.979
O 0.359 0.125 0.694
O 0.990 0.275 0.769
O 0.586 0.474 0.868
Y 0.858 0.736 0.619
Ga 0.742 0.493 0.237
B 0.685 0.367 0.583
B 0.066 0.131 0.692
O 0.923 0.506 0.648
O 0.143 0.882 0.821
O 0.485 0.722 0.751
O 0.584 0.605 0.413
O 0.271 0.779 0.506
O 0.848 0.990 0.612
Y 0.393 0.760 0.129
Ga 0.252 0.495 0.760
B 0.185 0.365 0.055
B 0.566 0.129 0.164
O 0.403 0.507 0.136
O 0.666 0.891 0.335
O 0.980 0.717 0.242
O 0.107 0.615 0.927
O 0.766 0.774 0.996
O 0.328 0.991 0.099
Energy 0.88 meV per atom.

O3: a 4.699, b 7.449, c 11.443, α 104.7, β 90.0, γ 90.2
Ga 1.000 0.491 0.510
Y 0.993 0.988 0.499
B 0.993 0.239 0.262
B 0.005 0.743 0.746
O 0.876 0.394 0.338
O 0.793 0.716 0.509
O 0.334 0.599 0.442
O 0.200 0.263 0.499
O 0.651 0.391 0.579
O 0.152 0.592 0.677
Ga 0.999 0.506 0.988
Y 0.006 0.010 0.000
B 0.993 0.253 0.752
B 0.002 0.756 0.236
O 0.846 0.404 0.821
O 0.798 0.734 0.999
O 0.347 0.605 0.919
O 0.205 0.280 0.989
O 0.665 0.397 0.056
O 0.121 0.602 0.161
Ga 0.499 0.997 0.749
Ga 0.499 0.497 0.749
B 0.502 0.730 0.516
B 0.496 0.266 0.982
O 0.384 0.891 0.584
O 0.287 0.252 0.744
O 0.841 0.100 0.690
O 0.710 0.743 0.754
O 0.156 0.896 0.809
O 0.614 0.104 0.914
Ga 0.498 0.997 0.249
Y 0.498 0.497 0.249
B 0.507 0.738 0.999
B 0.491 0.258 0.499
O 0.376 0.885 0.077
O 0.281 0.223 0.244
O 0.821 0.107 0.190
O 0.714 0.771 0.254
O 0.173 0.889 0.309
O 0.621 0.110 0.421
Energy 0.93 meV per atom.

O5: a 7.426, b 7.423, c 7.427, α 78.7, β 78.6, γ 78.6
Ga 0.502 0.500 0.500
Ga 0.002 0.498 0.500
B 0.766 0.263 0.264
B 0.239 0.735 0.736
O 0.611 0.272 0.398
O 0.251 0.391 0.595
O 0.407 0.603 0.274
O 0.754 0.606 0.404
O 0.597 0.395 0.725
O 0.393 0.727 0.601
Ga 0.502 0.998 0.999
Y 0.001 0.999 1.000
B 0.766 0.755 0.748
B 0.238 0.241 0.253
O 0.612 0.769 0.886
O 0.273 0.884 0.109
O 0.388 0.108 0.771
O 0.729 0.114 0.890
O 0.617 0.889 0.227
O 0.392 0.226 0.115
Ga 0.003 0.499 0.999
Y 0.502 0.497 0.001
B 0.250 0.262 0.756
B 0.755 0.735 0.242
O 0.107 0.272 0.904
O 0.776 0.397 0.108
O 0.895 0.594 0.748
O 0.230 0.600 0.891
O 0.109 0.403 0.251
O 0.899 0.724 0.095
Ga 0.002 0.997 0.500
Y 0.503 1.000 0.498
B 0.259 0.746 0.263
B 0.745 0.252 0.736
O 0.098 0.747 0.393
O 0.776 0.903 0.604
O 0.900 0.107 0.273
O 0.227 0.093 0.396
O 0.103 0.890 0.728
O 0.906 0.250 0.607
Energy 4.96 meV per atom.

O6: a 7.419, b 7.413, c 8.154, α 68.6, β 68.6, γ 78.8
Ga 0.507 0.004 0.005
Y 0.005 0.994 0.008
B 0.641 0.622 0.247
B 0.367 0.359 0.752
O 0.497 0.770 0.234
O 0.224 0.059 0.109
O 0.448 0.833 0.898
O 0.782 0.951 0.900
O 0.556 0.180 0.116
O 0.530 0.233 0.755
Ga 0.995 0.494 0.998
Y 0.497 0.505 0.995
B 0.135 0.139 0.251
B 0.861 0.876 0.756
O 0.972 0.265 0.248
O 0.720 0.547 0.103
O 0.947 0.319 0.887
O 0.279 0.439 0.894
O 0.055 0.665 0.105
O 0.005 0.727 0.769
Ga 0.252 0.249 0.501
Ga 0.752 0.249 0.502
B 0.395 0.897 0.741
B 0.108 0.601 0.262
O 0.244 0.035 0.729
O 0.948 0.294 0.602
O 0.207 0.075 0.397
O 0.555 0.204 0.401
O 0.296 0.423 0.606
O 0.258 0.463 0.274
Ga 0.751 0.749 0.501
Y 0.251 0.749 0.502
B 0.882 0.385 0.735
B 0.620 0.113 0.268
O 0.745 0.539 0.727
O 0.471 0.801 0.612
O 0.694 0.544 0.407
O 0.031 0.696 0.392
O 0.809 0.954 0.596
O 0.757 0.958 0.276
Energy 5.46 meV per atom.

O7: a 4.700, b 5.698, c 14.532, α 97.3, β 89.9, γ 89.6
Ga 0.503 0.003 0.500
Y 0.016 0.503 0.489
B 0.984 0.885 0.369
B 0.007 0.117 0.621
O 0.276 0.845 0.371
O 0.829 0.832 0.444
O 0.383 0.721 0.552
O 0.155 0.165 0.544
O 0.614 0.285 0.443
O 0.712 0.125 0.621
Y 0.027 0.738 0.762
Ga 0.495 0.239 0.739
B 0.526 0.626 0.621
B 0.515 0.914 0.883
O 0.814 0.630 0.626
O 0.371 0.522 0.685
O 0.802 0.418 0.803
O 0.619 0.963 0.800
O 0.150 0.068 0.699
O 0.228 0.902 0.897
Y 0.480 0.517 0.998
Ga 0.004 0.017 0.011
B 0.981 0.349 0.869
B 0.979 0.648 0.137
O 0.267 0.385 0.858
O 0.874 0.291 0.951
O 0.345 0.186 0.056
O 0.114 0.730 0.063
O 0.693 0.835 0.948
O 0.687 0.650 0.138
Ga 0.995 0.246 0.243
Ga 0.487 0.749 0.254
B 0.495 0.122 0.130
B 0.493 0.347 0.363
O 0.790 0.143 0.128
O 0.349 0.046 0.203
O 0.842 0.955 0.294
O 0.655 0.449 0.300
O 0.142 0.549 0.201
O 0.203 0.331 0.356
Energy 5.80 meV per atom.

O8: a 5.732, b 8.144, c 8.803, α 81.0, β 77.7, γ 76.4
Ga 0.875 0.744 0.130
Y 0.253 1.000 0.249
B 0.800 0.869 0.437
B 0.956 0.618 0.812
O 0.902 0.723 0.364
O 0.107 0.532 0.121
O 0.151 0.862 0.076
O 0.651 0.965 0.130
O 0.596 0.629 0.181
O 0.870 0.755 0.897
Ga 0.125 0.256 0.870
Y 0.500 0.500 0.000
B 0.044 0.382 0.188
B 0.200 0.131 0.563
O 0.130 0.245 0.103
O 0.349 0.035 0.870
O 0.404 0.371 0.819
O 0.893 0.468 0.879
O 0.849 0.138 0.924
O 0.098 0.277 0.636
Ga 0.375 0.751 0.622
Y 0.747 0.000 0.751
B 0.281 0.882 0.927
B 0.447 0.619 0.327
O 0.371 0.743 0.845
O 0.641 0.527 0.615
O 0.650 0.864 0.580
O 0.139 0.979 0.630
O 0.086 0.632 0.660
O 0.378 0.761 0.403
Ga 0.625 0.249 0.378
Ga 0.000 0.500 0.500
B 0.553 0.381 0.673
B 0.719 0.118 0.073
O 0.622 0.239 0.597
O 0.861 0.021 0.370
O 0.914 0.368 0.340
O 0.359 0.473 0.385
O 0.350 0.136 0.420
O 0.629 0.257 0.155
Energy 7.42 meV per atom.

O9: a 4.689, b 8.146, c 10.501, α 105.4, β 90.1, γ 90.0
Y 0.024 0.765 0.260
Y 0.505 0.493 0.987
B 0.515 0.632 0.405
B 0.507 0.877 0.106
O 0.382 0.782 0.405
O 0.814 0.998 0.396
O 0.807 0.622 0.398
O 0.143 0.512 0.128
O 0.213 0.886 0.101
O 0.626 0.737 0.133
Ga 0.004 0.245 0.741
Ga 0.498 0.003 0.518
B 0.497 0.113 0.859
B 0.508 0.377 0.627
O 0.343 0.253 0.849
O 0.891 0.471 0.855
O 0.792 0.126 0.867
O 0.145 0.022 0.627
O 0.214 0.373 0.623
O 0.656 0.229 0.627
Y 0.486 0.240 0.256
Ga 0.002 0.996 0.981
B 0.992 0.133 0.402
B 0.996 0.364 0.117
O 0.886 0.285 0.391
O 0.351 0.490 0.398
O 0.280 0.102 0.394
O 0.673 0.014 0.101
O 0.708 0.371 0.128
O 0.142 0.213 0.099
Ga 0.506 0.751 0.744
Ga 0.011 0.505 0.512
B 0.013 0.625 0.853
B 0.002 0.875 0.630
O 0.847 0.769 0.867
O 0.354 0.968 0.863
O 0.304 0.633 0.851
O 0.657 0.525 0.629
O 0.706 0.878 0.634
O 0.150 0.729 0.630
Energy 7.92 meV per atom.

O10: a 4.710, b 8.757, c 10.449, α 111.0, β 89.2, γ 106.7
Y 0.121 0.248 0.374
Ga 0.504 0.000 0.512
B 0.550 0.129 0.188
B 0.693 0.370 0.562
O 0.760 0.287 0.253
O 0.388 0.491 0.345
O 0.261 0.118 0.173
O 0.853 0.007 0.406
O 0.983 0.381 0.576
O 0.482 0.213 0.498
Ga 0.621 0.250 0.875
Y 0.953 0.971 0.982
B 0.064 0.120 0.691
B 0.178 0.379 0.059
O 0.290 0.264 0.768
O 0.856 0.470 0.870
O 0.770 0.122 0.692
O 0.386 0.030 0.880
O 0.471 0.378 0.058
O 0.952 0.235 0.982
Ga 0.852 0.741 0.600
Y 0.289 0.528 0.768
B 0.305 0.630 0.424
B 0.401 0.875 0.788
O 0.520 0.775 0.509
O 0.133 0.971 0.613
O 0.007 0.623 0.426
O 0.602 0.515 0.602
O 0.665 0.837 0.777
O 0.146 0.742 0.732
Ga 0.390 0.758 0.150
Ga 0.738 0.499 0.238
B 0.841 0.624 0.962
B 0.936 0.869 0.325
O 0.096 0.758 0.018
O 0.642 0.985 0.148
O 0.577 0.662 0.973
O 0.109 0.528 0.137
O 0.235 0.877 0.323
O 0.721 0.724 0.241
Energy 8.58 meV per atom.

O11: a 4.682, b 7.482, c 11.421, α 105.0, β 90.0, γ 90.2
Y 0.029 0.508 0.012
Y 0.523 0.487 0.739
B 0.516 0.232 0.010
B 0.494 0.765 0.001
O 0.809 0.228 0.004
O 0.383 0.376 0.090
O 0.832 0.594 0.195
O 0.609 0.600 0.940
O 0.105 0.400 0.814
O 0.202 0.780 0.993
Ga 0.992 0.507 0.489
Ga 0.505 0.488 0.257
B 0.485 0.262 0.481
B 0.485 0.741 0.500
O 0.774 0.284 0.501
O 0.308 0.389 0.554
O 0.870 0.621 0.660
O 0.644 0.602 0.424
O 0.153 0.396 0.321
O 0.194 0.733 0.491
Ga 0.500 0.998 0.241
Ga 0.007 0.004 0.001
B 0.985 0.751 0.251
B 0.006 0.245 0.248
O 0.279 0.747 0.237
O 0.839 0.905 0.312
O 0.373 0.104 0.407
O 0.154 0.099 0.175
O 0.657 0.903 0.075
O 0.712 0.246 0.252
Ga 0.502 0.988 0.758
Y 0.991 0.013 0.503
B 0.006 0.761 0.744
B 0.998 0.230 0.758
O 0.299 0.762 0.748
O 0.845 0.889 0.827
O 0.352 0.104 0.929
O 0.167 0.092 0.693
O 0.615 0.890 0.577
O 0.705 0.211 0.752
Energy 9.50 meV per atom.

O12: a 4.658, b 8.723, c 10.505, α 109.9, β 90.0, γ 105.0
Ga 0.750 0.004 0.273
Y 0.400 0.235 0.128
B 0.318 0.127 0.445
B 0.191 0.884 0.084
O 0.019 0.126 0.447
O 0.389 0.979 0.374
O 0.788 0.780 0.274
O 0.085 0.014 0.161
O 0.743 0.229 0.270
O 0.495 0.902 0.094
Ga 0.250 0.996 0.727
Ga 0.876 0.247 0.616
B 0.809 0.116 0.916
B 0.682 0.873 0.555
O 0.505 0.098 0.906
O 0.915 0.986 0.839
O 0.257 0.771 0.730
O 0.611 0.021 0.626
O 0.212 0.220 0.726
O 0.981 0.874 0.553
Y 0.000 0.500 0.000
Y 0.600 0.765 0.872
B 0.555 0.639 0.208
B 0.445 0.361 0.792
O 0.261 0.642 0.212
O 0.608 0.493 0.123
O 0.983 0.253 0.019
O 0.392 0.507 0.877
O 0.017 0.747 0.981
O 0.739 0.358 0.788
Ga 0.500 0.500 0.500
Ga 0.124 0.753 0.384
B 0.046 0.620 0.665
B 0.954 0.380 0.335
O 0.751 0.617 0.668
O 0.136 0.474 0.608
O 0.536 0.274 0.515
O 0.864 0.526 0.392
O 0.464 0.726 0.485
O 0.249 0.383 0.332
Energy 11.14 meV per atom.

O13: a 4.631, b 5.684, c 14.862, α 94.4, β 87.8, γ 90.2
Ga 0.004 0.250 0.250
Y 0.503 0.750 0.250
B 0.476 0.354 0.373
B 0.531 0.147 0.127
O 0.334 0.410 0.299
O 0.894 0.539 0.195
O 0.775 0.366 0.369
O 0.114 0.962 0.306
O 0.233 0.134 0.131
O 0.673 0.090 0.202
Y 0.559 0.533 0.980
Ga 0.042 0.045 0.020
B 0.038 0.633 0.123
B 0.017 0.350 0.867
O 0.882 0.750 0.062
O 0.326 0.864 0.951
O 0.329 0.622 0.116
O 0.677 0.199 0.050
O 0.731 0.297 0.857
O 0.130 0.320 0.950
Ga 0.004 0.748 0.750
Ga 0.504 0.248 0.750
B 0.469 0.888 0.869
B 0.539 0.610 0.631
O 0.315 0.974 0.801
O 0.824 0.030 0.695
O 0.742 0.795 0.862
O 0.184 0.468 0.806
O 0.265 0.702 0.638
O 0.692 0.523 0.699
Y 0.449 0.966 0.521
Ga 0.966 0.455 0.480
B 0.991 0.148 0.633
B 0.970 0.867 0.378
O 0.877 0.179 0.550
O 0.331 0.301 0.451
O 0.277 0.201 0.643
O 0.682 0.635 0.549
O 0.678 0.878 0.384
O 0.125 0.750 0.438
Energy 16.43 meV per atom.

O14: a 4.670, b 7.543, c 11.394, α 104.9, β 89.3, γ 89.6
Ga 0.984 0.505 0.999
Ga 0.498 0.499 0.749
B 0.500 0.272 0.005
B 0.474 0.730 0.007
O 0.793 0.280 0.988
O 0.341 0.409 0.081
O 0.842 0.592 0.173
O 0.638 0.601 0.926
O 0.145 0.404 0.826
O 0.181 0.729 0.010
Ga 0.011 0.492 0.500
Ga 0.498 0.499 0.249
B 0.521 0.267 0.491
B 0.495 0.725 0.493
O 0.814 0.268 0.488
O 0.357 0.395 0.572
O 0.849 0.594 0.672
O 0.654 0.588 0.417
O 0.154 0.405 0.325
O 0.203 0.717 0.510
Ga 0.498 0.999 0.249
Y 0.968 0.009 0.013
B 0.983 0.740 0.243
B 0.013 0.257 0.255
O 0.275 0.747 0.265
O 0.828 0.894 0.304
O 0.389 0.121 0.413
O 0.168 0.103 0.194
O 0.606 0.876 0.084
O 0.721 0.250 0.233
Y 0.498 0.998 0.749
Y 0.028 0.987 0.485
B 0.008 0.727 0.748
B 0.987 0.270 0.750
O 0.302 0.721 0.755
O 0.880 0.882 0.818
O 0.378 0.110 0.944
O 0.114 0.114 0.680
O 0.617 0.887 0.553
O 0.693 0.276 0.743
Energy 18.03 meV per atom.

O15: a 4.663, b 5.663, c 14.726, α 97.7, β 90.2, γ 90.0
Ga 0.008 0.268 0.267
Y 0.496 0.765 0.257
B 0.499 0.379 0.389
B 0.505 0.150 0.141
O 0.348 0.439 0.315
O 0.897 0.551 0.210
O 0.796 0.399 0.386
O 0.125 0.983 0.320
O 0.212 0.137 0.150
O 0.675 0.100 0.212
Y 0.536 0.489 0.982
Y 0.034 0.003 0.008
B 0.016 0.618 0.132
B 0.993 0.354 0.853
O 0.844 0.705 0.069
O 0.374 0.811 0.930
O 0.304 0.619 0.118
O 0.611 0.180 0.057
O 0.702 0.319 0.845
O 0.099 0.329 0.939
Ga 0.005 0.733 0.738
Ga 0.504 0.229 0.733
B 0.516 0.858 0.853
B 0.503 0.617 0.621
O 0.359 0.933 0.783
O 0.857 0.030 0.689
O 0.809 0.828 0.855
O 0.159 0.430 0.786
O 0.204 0.618 0.621
O 0.653 0.533 0.690
Ga 0.501 0.004 0.506
Ga 1.000 0.506 0.504
B 0.003 0.117 0.620
B 0.992 0.903 0.393
O 0.854 0.204 0.551
O 0.353 0.308 0.461
O 0.301 0.117 0.620
O 0.650 0.701 0.551
O 0.698 0.906 0.394
O 0.152 0.807 0.458
Energy 18.96 meV per atom.

O17: a 5.753, b 8.133, c 8.723, α 81.4, β 77.4, γ 77.2
Y 0.863 0.218 0.648
Y 0.496 0.987 0.495
B 0.947 0.123 0.293
B 0.802 0.383 0.932
O 0.787 0.138 0.433
O 0.462 0.281 0.740
O 0.764 0.469 0.511
O 0.232 0.233 0.508
O 0.060 0.987 0.780
O 0.973 0.380 0.796
Ga 0.373 0.255 0.113
Ga 0.028 0.974 0.007
B 0.427 0.127 0.822
B 0.299 0.377 0.432
O 0.280 0.117 0.966
O 0.033 0.263 0.218
O 0.257 0.479 0.986
O 0.718 0.234 0.992
O 0.479 0.042 0.236
O 0.428 0.378 0.278
Ga 0.633 0.750 0.876
Ga 0.241 0.498 0.752
B 0.700 0.618 0.573
B 0.554 0.889 0.176
O 0.525 0.644 0.710
O 0.289 0.769 0.988
O 0.571 0.985 0.752
O 0.988 0.710 0.770
O 0.712 0.531 0.001
O 0.728 0.865 0.039
Ga 0.128 0.744 0.375
Y 0.746 0.501 0.257
B 0.212 0.623 0.062
B 0.069 0.853 0.698
O 0.071 0.629 0.211
O 0.792 0.755 0.488
O 0.005 0.969 0.231
O 0.469 0.753 0.268
O 0.254 0.525 0.506
O 0.160 0.875 0.538
Energy 23.86 meV per atom.

O18: a 5.752, b 7.382, c 9.415, α 90.2, β 90.1, γ 105.2
Ga 0.995 0.507 0.504
Ga 0.504 0.504 0.252
B 0.003 0.240 0.248
B 0.982 0.750 0.754
O 0.152 0.383 0.328
O 0.338 0.598 0.566
O 0.942 0.269 0.610
O 0.660 0.413 0.419
O 0.023 0.737 0.401
O 0.835 0.598 0.681
Y 0.515 0.020 0.753
Y 0.021 0.019 0.499
B 0.491 0.744 0.492
B 0.479 0.249 1.000
O 0.641 0.884 0.567
O 0.895 0.110 0.830
O 0.502 0.734 0.855
O 0.142 0.883 0.681
O 0.443 0.263 0.623
O 0.324 0.094 0.942
Y 0.989 0.492 0.002
Ga 0.492 0.505 0.738
B 0.010 0.263 0.751
B 0.006 0.746 0.256
O 0.173 0.408 0.813
O 0.380 0.594 0.080
O 0.026 0.231 0.105
O 0.617 0.375 0.904
O 0.973 0.761 0.900
O 0.837 0.613 0.184
Ga 0.508 0.998 0.239
Ga 0.001 0.994 0.006
B 0.514 0.740 0.001
B 0.507 0.261 0.482
O 0.650 0.904 0.067
O 0.833 0.102 0.314
O 0.498 0.745 0.345
O 0.155 0.892 0.180
O 0.523 0.262 0.144
O 0.395 0.102 0.407
Energy 24.92 meV per atom.

## Every temperature

Canonical Monte Carlo (mchammer), cooling 16 boxes of 12×12×6 cells with 1728 shared sites, for about 155 kept sweeps at each temperature. Energies are from the lowest ordering in DFT, and ± is the standard error over the boxes. Vibrations are left out. The random limit has 20.87 meV per atom (± 0.87 over refits, for its height over the lowest ordering's fitted energy), and an entropy of 0.1323 k per atom, from which the rest is integrated. Its error grows on cooling, and can take it below zero
| T (K) | Energy (meV/atom) | Heat capacity (k per shared site) | Entropy (k/atom) | Free energy (meV/atom) |
| --- | --- | --- | --- | --- |
| 40000 | 20.54 ± 0.01 | 0.001 ± 0.000 | 0.1323 | −435.37 |
| 16000 | 19.91 ± 0.01 | 0.004 ± 0.000 | 0.1319 | −162.01 |
| 9000 | 19.01 ± 0.01 | 0.015 ± 0.001 | 0.1310 | −82.62 |
| 6000 | 17.89 ± 0.01 | 0.034 ± 0.002 | 0.1292 | −48.93 |
| 4000 | 15.92 ± 0.02 | 0.096 ± 0.005 | 0.1245 | −26.99 |
| 3078 | 13.77 ± 0.02 | 0.195 ± 0.004 | 0.1173 | −17.34 |
| 3000 | 13.46 ± 0.01 | 0.228 ± 0.004 | 0.1161 | −16.56 |
| 2841 | 12.82 ± 0.01 | 0.253 ± 0.003 | 0.1136 | −14.99 |
| 2723 | 12.23 ± 0.01 | 0.303 ± 0.006 | 0.1111 | −13.84 |
| 2604 | 11.55 ± 0.02 | 0.376 ± 0.009 | 0.1082 | −12.72 |
| 2486 | 10.59 ± 0.03 | 0.507 ± 0.013 | 0.1038 | −11.64 |
| 2400 | 9.75 ± 0.04 | 0.632 ± 0.026 | 0.0998 | −10.89 |
| 2249 | 7.24 ± 0.06 | 0.932 ± 0.051 | 0.0872 | −9.67 |
| 2131 | 5.43 ± 0.03 | 0.659 ± 0.024 | 0.0777 | −8.83 |
| 2000 | 4.13 ± 0.02 | 0.503 ± 0.015 | 0.0703 | −7.99 |
| 1894 | 3.28 ± 0.01 | 0.387 ± 0.013 | 0.0652 | −7.37 |
| 1700 | 2.13 ± 0.01 | 0.248 ± 0.010 | 0.0578 | −6.34 |
| 1450 | 1.09 ± 0.02 | 0.210 ± 0.010 | 0.0501 | −5.17 |
| 1200 | 0.21 ± 0.01 | 0.201 ± 0.012 | 0.0424 | −4.17 |
| 1050 | −0.34 ± 0.02 | 0.176 ± 0.010 | 0.0366 | −3.65 |
| 900 | −0.86 ± 0.02 | 0.130 ± 0.004 | 0.0304 | −3.22 |
| 780 | −1.19 ± 0.01 | 0.125 ± 0.010 | 0.0258 | −2.93 |
| 680 | −1.38 ± 0.01 | 0.086 ± 0.008 | 0.0227 | −2.72 |
| 600 | −1.51 ± 0.01 | 0.076 ± 0.006 | 0.0204 | −2.57 |
| 520 | −1.63 ± 0.02 | 0.055 ± 0.005 | 0.0179 | −2.43 |
| 450 | −1.74 ± 0.01 | 0.050 ± 0.007 | 0.0154 | −2.33 |
| 390 | −1.81 ± 0.01 | 0.038 ± 0.005 | 0.0132 | −2.26 |
| 340 | −1.89 ± 0.01 | 0.027 ± 0.004 | 0.0109 | −2.21 |
| 300 | −1.93 ± 0.01 | 0.022 ± 0.004 | 0.0092 | −2.17 |
| 260 | −1.96 ± 0.01 | 0.011 ± 0.003 | 0.0083 | −2.14 |
| 225 | −1.99 ± 0.01 | 0.012 ± 0.003 | 0.0067 | −2.12 |
| 195 | −2.00 ± 0.01 | 0.008 ± 0.002 | 0.0060 | −2.10 |
| 170 | −2.01 ± 0.01 | 0.004 ± 0.002 | 0.0053 | −2.09 |
| 145 | −2.02 ± 0.01 | 0.005 ± 0.001 | 0.0049 | −2.08 |
| 125 | −2.02 ± 0.01 | 0.004 ± 0.003 | 0.0046 | −2.07 |
| 105 | −2.02 ± 0.01 | 0.001 ± 0.001 | 0.0042 | −2.06 |
| 90 | −2.03 ± 0.01 | 0.001 ± 0.001 | 0.0039 | −2.06 |
| 75 | −2.03 ± 0.01 | 0.000 ± 0.000 | 0.0037 | −2.05 |
| 62 | −2.03 ± 0.01 | 0.002 ± 0.001 | 0.0035 | −2.05 |
| 50 | −2.03 ± 0.01 | 0.000 ± 0.000 | 0.0033 | −2.04 |
| 40 | −2.03 ± 0.01 | 0.000 ± 0.000 | 0.0032 | −2.04 |

Order of Ga/Y in those boxes. α is the Warren–Cowley parameter of a shell, with its number of neighbours: negative where unlike neighbours are commoner than by chance. The strongest wave's share of the occupations' variance, and the correlation beyond a quarter of the box along each axis (a root mean square), are near 0 without long-range order
| T (K) | α at 3.70 Å (6) | α at 4.67 Å (6) | α at 5.75 Å (6) | α at 5.96 Å (6) | α at 7.41 Å (6) | Strongest wave | Far along a | Far along b | Far along c |
| --- | --- | --- | --- | --- | --- | --- | --- | --- | --- |
| 40000 | −0.009 | 0.008 | −0.002 | −0.002 | 0.002 | 0.010 | 0.03 | 0.02 | 0.03 |
| 16000 | −0.022 | 0.025 | −0.006 | −0.006 | 0.001 | 0.011 | 0.03 | 0.03 | 0.03 |
| 9000 | −0.046 | 0.046 | −0.007 | −0.014 | 0.001 | 0.011 | 0.03 | 0.03 | 0.03 |
| 6000 | −0.070 | 0.076 | −0.007 | −0.025 | 0.005 | 0.012 | 0.03 | 0.03 | 0.03 |
| 4000 | −0.120 | 0.131 | 0.005 | −0.053 | 0.014 | 0.015 | 0.03 | 0.03 | 0.03 |
| 3078 | −0.183 | 0.196 | 0.040 | −0.097 | 0.040 | 0.023 | 0.03 | 0.03 | 0.04 |
| 3000 | −0.193 | 0.205 | 0.047 | −0.103 | 0.046 | 0.024 | 0.03 | 0.03 | 0.04 |
| 2841 | −0.212 | 0.226 | 0.062 | −0.120 | 0.059 | 0.029 | 0.03 | 0.03 | 0.04 |
| 2723 | −0.231 | 0.245 | 0.078 | −0.137 | 0.073 | 0.033 | 0.04 | 0.04 | 0.05 |
| 2604 | −0.251 | 0.266 | 0.098 | −0.156 | 0.090 | 0.041 | 0.04 | 0.04 | 0.06 |
| 2486 | −0.285 | 0.301 | 0.135 | −0.190 | 0.124 | 0.060 | 0.06 | 0.05 | 0.09 |
| 2400 | −0.313 | 0.331 | 0.169 | −0.222 | 0.157 | 0.084 | 0.08 | 0.08 | 0.12 |
| 2249 | −0.401 | 0.435 | 0.289 | −0.338 | 0.288 | 0.240 | 0.23 | 0.24 | 0.26 |
| 2131 | −0.464 | 0.511 | 0.377 | −0.423 | 0.384 | 0.371 | 0.37 | 0.37 | 0.38 |
| 2000 | −0.507 | 0.565 | 0.434 | −0.478 | 0.445 | 0.446 | 0.44 | 0.44 | 0.45 |
| 1894 | −0.533 | 0.599 | 0.468 | −0.512 | 0.482 | 0.492 | 0.49 | 0.49 | 0.49 |
| 1700 | −0.565 | 0.647 | 0.506 | −0.554 | 0.524 | 0.544 | 0.54 | 0.54 | 0.55 |
| 1450 | −0.587 | 0.694 | 0.522 | −0.582 | 0.542 | 0.578 | 0.58 | 0.58 | 0.58 |
| 1200 | −0.596 | 0.739 | 0.512 | −0.595 | 0.533 | 0.593 | 0.60 | 0.60 | 0.60 |
| 1050 | −0.598 | 0.773 | 0.496 | −0.598 | 0.513 | 0.597 | 0.63 | 0.62 | 0.61 |
| 900 | −0.599 | 0.811 | 0.480 | −0.599 | 0.490 | 0.599 | 0.66 | 0.66 | 0.61 |
| 780 | −0.600 | 0.838 | 0.472 | −0.600 | 0.477 | 0.600 | 0.69 | 0.70 | 0.61 |
| 680 | −0.600 | 0.855 | 0.469 | −0.600 | 0.472 | 0.600 | 0.71 | 0.71 | 0.61 |
| 600 | −0.600 | 0.866 | 0.468 | −0.600 | 0.469 | 0.600 | 0.71 | 0.71 | 0.61 |
| 520 | −0.600 | 0.881 | 0.467 | −0.600 | 0.469 | 0.600 | 0.72 | 0.71 | 0.61 |
| 450 | −0.600 | 0.895 | 0.467 | −0.600 | 0.468 | 0.600 | 0.72 | 0.72 | 0.61 |
| 390 | −0.600 | 0.906 | 0.467 | −0.600 | 0.467 | 0.600 | 0.72 | 0.74 | 0.61 |
| 340 | −0.600 | 0.917 | 0.467 | −0.600 | 0.467 | 0.600 | 0.74 | 0.75 | 0.61 |
| 300 | −0.600 | 0.924 | 0.467 | −0.600 | 0.467 | 0.600 | 0.74 | 0.75 | 0.61 |
| 260 | −0.600 | 0.928 | 0.467 | −0.600 | 0.467 | 0.600 | 0.75 | 0.76 | 0.61 |
| 225 | −0.600 | 0.933 | 0.467 | −0.600 | 0.467 | 0.600 | 0.76 | 0.76 | 0.61 |
| 195 | −0.600 | 0.934 | 0.467 | −0.600 | 0.467 | 0.600 | 0.77 | 0.77 | 0.61 |
| 170 | −0.600 | 0.936 | 0.467 | −0.600 | 0.467 | 0.600 | 0.77 | 0.77 | 0.61 |
| 145 | −0.600 | 0.936 | 0.467 | −0.600 | 0.467 | 0.600 | 0.77 | 0.77 | 0.61 |
| 125 | −0.600 | 0.937 | 0.467 | −0.600 | 0.467 | 0.600 | 0.77 | 0.77 | 0.60 |
| 105 | −0.600 | 0.937 | 0.467 | −0.600 | 0.467 | 0.600 | 0.77 | 0.77 | 0.60 |
| 90 | −0.600 | 0.938 | 0.467 | −0.600 | 0.467 | 0.600 | 0.77 | 0.77 | 0.60 |
| 75 | −0.600 | 0.938 | 0.467 | −0.600 | 0.467 | 0.600 | 0.77 | 0.77 | 0.60 |
| 62 | −0.600 | 0.938 | 0.467 | −0.600 | 0.467 | 0.600 | 0.77 | 0.77 | 0.60 |
| 50 | −0.600 | 0.939 | 0.467 | −0.600 | 0.467 | 0.600 | 0.77 | 0.77 | 0.60 |
| 40 | −0.600 | 0.939 | 0.467 | −0.600 | 0.467 | 0.600 | 0.77 | 0.77 | 0.60 |

The three sizes side by side, as 6×6×4 / 8×8×6 / 12×12×6 cells, with about 2667 / 580 / 155 kept sweeps at each temperature. A larger box whose energy stays above a smaller one's may have fallen out of equilibrium, and its entropy is then too high
| T (K) | Energy (meV/atom) | Heat capacity (k per shared site) | Strongest wave of Ga/Y |
| --- | --- | --- | --- |
| 40000 | 20.47 / 20.51 / 20.54 | 0.00 / 0.00 / 0.00 | 0.05 / 0.02 / 0.01 |
| 16000 | 19.83 / 19.87 / 19.91 | 0.00 / 0.00 / 0.00 | 0.05 / 0.02 / 0.01 |
| 9000 | 18.98 / 19.00 / 19.01 | 0.01 / 0.01 / 0.01 | 0.05 / 0.02 / 0.01 |
| 6000 | 17.84 / 17.89 / 17.89 | 0.03 / 0.03 / 0.03 | 0.05 / 0.02 / 0.01 |
| 4000 | 15.89 / 15.92 / 15.92 | 0.09 / 0.09 / 0.10 | 0.06 / 0.03 / 0.01 |
| 3078 | 13.69 / 13.73 / 13.77 | 0.20 / 0.20 / 0.20 | 0.08 / 0.04 / 0.02 |
| 3000 | 13.44 / 13.47 / 13.46 | 0.22 / 0.22 / 0.23 | 0.08 / 0.04 / 0.02 |
| 2841 | 12.72 / 12.77 / 12.82 | 0.28 / 0.27 / 0.25 | 0.10 / 0.05 / 0.03 |
| 2723 | 12.09 / 12.21 / 12.23 | 0.35 / 0.31 / 0.30 | 0.11 / 0.06 / 0.03 |
| 2604 | 11.24 / 11.47 / 11.55 | 0.46 / 0.39 / 0.38 | 0.13 / 0.07 / 0.04 |
| 2486 | 10.16 / 10.53 / 10.59 | 0.64 / 0.56 / 0.51 | 0.16 / 0.09 / 0.06 |
| 2400 | 9.23 / 9.60 / 9.75 | 0.72 / 0.73 / 0.63 | 0.20 / 0.13 / 0.08 |
| 2249 | 7.10 / 7.18 / 7.24 | 0.87 / 0.96 / 0.93 | 0.30 / 0.26 / 0.24 |
| 2131 | 5.48 / 5.46 / 5.43 | 0.70 / 0.74 / 0.66 | 0.38 / 0.37 / 0.37 |
| 2000 | 4.02 / 4.08 / 4.13 | 0.49 / 0.50 / 0.50 | 0.46 / 0.45 / 0.45 |
| 1894 | 3.24 / 3.28 / 3.28 | 0.40 / 0.42 / 0.39 | 0.50 / 0.49 / 0.49 |
| 1700 | 2.12 / 2.13 / 2.13 | 0.28 / 0.28 / 0.25 | 0.55 / 0.54 / 0.54 |
| 1450 | 1.06 / 1.08 / 1.09 | 0.21 / 0.20 / 0.21 | 0.58 / 0.58 / 0.58 |
| 1200 | 0.19 / 0.22 / 0.21 | 0.22 / 0.19 / 0.20 | 0.59 / 0.59 / 0.59 |
| 1050 | −0.35 / −0.34 / −0.34 | 0.22 / 0.20 / 0.18 | 0.60 / 0.60 / 0.60 |
| 900 | −0.87 / −0.84 / −0.86 | 0.17 / 0.18 / 0.13 | 0.60 / 0.60 / 0.60 |
| 780 | −1.16 / −1.21 / −1.19 | 0.14 / 0.11 / 0.13 | 0.60 / 0.60 / 0.60 |
| 680 | −1.36 / −1.38 / −1.38 | 0.09 / 0.11 / 0.09 | 0.60 / 0.60 / 0.60 |
| 600 | −1.47 / −1.53 / −1.51 | 0.08 / 0.09 / 0.08 | 0.60 / 0.60 / 0.60 |
| 520 | −1.57 / −1.64 / −1.63 | 0.07 / 0.07 / 0.05 | 0.60 / 0.60 / 0.60 |
| 450 | −1.66 / −1.73 / −1.74 | 0.08 / 0.07 / 0.05 | 0.60 / 0.60 / 0.60 |
| 390 | −1.77 / −1.85 / −1.81 | 0.13 / 0.06 / 0.04 | 0.60 / 0.60 / 0.60 |
| 340 | −1.97 / −1.91 / −1.89 | 0.04 / 0.03 / 0.03 | 0.60 / 0.60 / 0.60 |
| 300 | −2.09 / −1.95 / −1.93 | 0.00 / 0.03 / 0.02 | 0.60 / 0.60 / 0.60 |
| 260 | −2.09 / −2.00 / −1.96 | 0.00 / 0.02 / 0.01 | 0.60 / 0.60 / 0.60 |
| 225 | −2.09 / −2.03 / −1.99 | 0.00 / 0.01 / 0.01 | 0.60 / 0.60 / 0.60 |
| 195 | −2.09 / −2.05 / −2.00 | 0.00 / 0.01 / 0.01 | 0.60 / 0.60 / 0.60 |
| 170 | −2.09 / −2.07 / −2.01 | 0.00 / 0.01 / 0.00 | 0.60 / 0.60 / 0.60 |
| 145 | −2.09 / −2.07 / −2.02 | 0.00 / 0.01 / 0.00 | 0.60 / 0.60 / 0.60 |
| 125 | −2.09 / −2.08 / −2.02 | 0.00 / 0.00 / 0.00 | 0.60 / 0.60 / 0.60 |
| 105 | −2.09 / −2.08 / −2.02 | 0.00 / 0.00 / 0.00 | 0.60 / 0.60 / 0.60 |
| 90 | −2.09 / −2.08 / −2.03 | 0.00 / 0.00 / 0.00 | 0.60 / 0.60 / 0.60 |
| 75 | −2.09 / −2.08 / −2.03 | 0.00 / 0.00 / 0.00 | 0.60 / 0.60 / 0.60 |
| 62 | −2.09 / −2.08 / −2.03 | 0.00 / 0.00 / 0.00 | 0.60 / 0.60 / 0.60 |
| 50 | −2.09 / −2.08 / −2.03 | 0.00 / 0.00 / 0.00 | 0.60 / 0.60 / 0.60 |
| 40 | −2.09 / −2.08 / −2.03 | 0.00 / 0.00 / 0.00 | 0.60 / 0.60 / 0.60 |
